# A shear to the peak of the stress for S17: YMnCNO3

Its self-consistent runs, the preliminary ones and those for corrections included. Energies and band edges depend on the cutoff and k-points, and different programs and functionals share no zero. A gap that is reported also takes in k-points off these meshes
| Program | Functional | Cutoff (eV) | Cell | Å³/atom | k-points | Energy (eV) | Band edges on its mesh (eV) | Pressure (GPa) | Largest force (eV/Å) |
| --- | --- | --- | --- | --- | --- | --- | --- | --- | --- |
| Our DFT code | r2scan+rvv10 (spin) | 500 | Y4Mn4C4O12N4 | 12.134 | 16 | −40435.56578 | 9.1990 11.4911 | −0.552 | 0.3519 |
| Our DFT code | r2scan+rvv10 (spin) | 500 | Y4Mn4C4O12N4 | 12.091 | 16 | −40435.59808 | 9.2677 11.6163 | −0.002 | 0.0101 |
| Our DFT code | r2scan+rvv10 (spin) | 500 | Y4Mn4C4O12N4 | 12.091 | 71 | −40435.59801 | 9.2688 11.6163 | −0.002 | 0.0100 |
| Our DFT code | r2scan+rvv10 (spin) | 500 | Y4Mn4C4O12N4 | 12.091 | 26 | −40435.59259 | 9.2700 11.5839 | 0.062 | 0.0017 |
| Our DFT code | r2scan+rvv10 (spin) | 500 | Y4Mn4C4O12N4 | 12.212 | 26 | −40435.57884 | 9.1008 11.4149 | −0.965 | 0.0009 |
| Our DFT code | r2scan+rvv10 (spin) | 500 | Y4Mn4C4O12N4 | 12.212 | 26 | −40435.57971 | 9.1098 11.4370 | −0.906 | 0.0015 |
| Our DFT code | r2scan+rvv10 (spin) | 500 | Y4Mn4C4O12N4 | 12.212 | 26 | −40435.57065 | 9.0883 11.4354 | −1.101 | 0.0013 |
| Our DFT code | r2scan+rvv10 (spin) | 500 | Y4Mn4C4O12N4 | 12.091 | 26 | −40435.58592 | 9.2663 11.5833 | 0.051 | 0.0013 |
| Our DFT code | r2scan+rvv10 (spin) | 500 | Y4Mn4C4O12N4 | 12.091 | 26 | −40435.58820 | 9.2638 11.5896 | 0.041 | 0.0014 |
| Our DFT code | r2scan+rvv10 (spin) | 500 | Y4Mn4C4O12N4 | 12.101 | 26 | −40435.59304 | 9.2589 11.5703 | −0.003 | 0.0019 |
| Our DFT code | r2scan+rvv10 (spin) | 500 | Y4Mn4C4O12N4 | 12.130 | 26 | −40435.51541 | 9.2167 11.4517 | −0.055 | 0.0018 |
| Our DFT code | r2scan+rvv10 (spin) | 500 | Y4Mn4C4O12N4 | 12.124 | 26 | −40435.51539 | 9.2254 11.4593 | 0.001 | 0.0010 |
| Our DFT code | r2scan+rvv10 (spin) | 500 | Y4Mn4C4O12N4 | 12.156 | 26 | −40435.26293 | 9.1734 11.3542 | −0.020 | 0.0014 |
| Our DFT code | r2scan+rvv10 (spin) | 500 | Y4Mn4C4O12N4 | 12.154 | 26 | −40435.26294 | 9.1753 11.3578 | −0.001 | 0.0027 |
| Our DFT code | r2scan+rvv10 (spin) | 500 | Y4Mn4C4O12N4 | 12.182 | 26 | −40434.88686 | 9.3774 11.3456 | 0.206 | 0.0048 |
| Our DFT code | r2scan+rvv10 (spin) | 500 | Y4Mn4C4O12N4 | 12.200 | 26 | −40434.89070 | 9.3534 11.3284 | 0.017 | 0.0110 |
| Our DFT code | r2scan+rvv10 (spin) | 500 | Y4Mn4C4O12N4 | 12.201 | 26 | −40434.89062 | 9.3535 11.3267 | 0.015 | 0.0065 |
| Our DFT code | r2scan+rvv10 (spin) | 500 | Y4Mn4C4O12N4 | 12.248 | 26 | −40434.45479 | 9.4201 11.1777 | −0.446 | 0.0071 |
| Our DFT code | r2scan+rvv10 (spin) | 500 | Y4Mn4C4O12N4 | 12.195 | 26 | −40434.45348 | 9.5033 11.2215 | −0.013 | 0.0100 |
| Our DFT code | r2scan+rvv10 (spin) | 500 | Y4Mn4C4O12N4 | 12.191 | 26 | −40434.45220 | 9.5095 11.2271 | 0.002 | 0.0092 |
| Our DFT code | r2scan+rvv10 (spin) | 500 | Y4Mn4C4O12N4 | 12.180 | 26 | −40433.92167 | 9.5907 11.1409 | −0.127 | 0.0099 |
| Our DFT code | r2scan+rvv10 (spin) | 500 | Y4Mn4C4O12N4 | 12.171 | 26 | −40433.93891 | 9.6437 11.1413 | −0.032 | 0.0034 |
| Our DFT code | r2scan+rvv10 (spin) | 500 | Y4Mn4C4O12N4 | 12.164 | 26 | −40433.94487 | 9.6630 11.1378 | 0.316 | 0.0112 |
| Our DFT code | r2scan+rvv10 (spin) | 500 | Y4Mn4C4O12N4 | 12.178 | 26 | −40433.94741 | 9.6397 11.1304 | 0.012 | 0.0061 |
| Our DFT code | r2scan+rvv10 (spin) | 500 | Y4Mn4C4O12N4 | 12.179 | 26 | −40433.94706 | 9.6383 11.1280 | 0.008 | 0.0099 |
| Our DFT code | r2scan+rvv10 (spin) | 500 | Y4Mn4C4O12N4 | 12.166 | 26 | −40433.59275 | 9.0964 11.2751 | −0.627 | 0.0107 |
| Our DFT code | r2scan+rvv10 (spin) | 500 | Y4Mn4C4O12N4 | 12.080 | 26 | −40435.01018 | 9.2397 11.3917 | 1.765 | 0.0059 |
| Our DFT code | r2scan+rvv10 (spin) | 500 | Y4Mn4C4O12N4 | 12.154 | 26 | −40435.05401 | 9.1115 11.2946 | 0.774 | 0.0110 |
| Our DFT code | r2scan+rvv10 (spin) | 500 | Y4Mn4C4O12N4 | 12.180 | 26 | −40435.09588 | 9.0664 11.2650 | 0.693 | 0.0094 |
| Our DFT code | r2scan+rvv10 (spin) | 500 | Y4Mn4C4O12N4 | 12.265 | 26 | −40435.12184 | 8.9481 11.1676 | 0.079 | 0.0097 |
| Our DFT code | r2scan+rvv10 (spin) | 500 | Y4Mn4C4O12N4 | 12.271 | 26 | −40435.12180 | 8.9406 11.1585 | 0.021 | 0.0069 |
| Our DFT code | r2scan+rvv10 (spin) | 500 | Y4Mn4C4O12N4 | 12.273 | 26 | −40435.12157 | 8.9367 11.1570 | −0.008 | 0.0078 |
| Our DFT code | r2scan+rvv10 (spin) | 500 | Y4Mn4C4O12N4 | 12.273 | 26 | −40435.12168 | 8.9374 11.1571 | 0.004 | 0.0089 |
| Our DFT code | r2scan+rvv10 (spin) | 500 | Y4Mn4C4O12N4 | 12.273 | 26 | −40435.12163 | 8.9378 11.1572 | 0.002 | 0.0074 |
| Our DFT code | r2scan+rvv10 (spin) | 500 | Y4Mn4C4O12N4 | 12.185 | 26 | −40434.20922 | 9.5989 11.1695 | −0.122 | 0.0099 |
| Our DFT code | r2scan+rvv10 (spin) | 500 | Y4Mn4C4O12N4 | 12.170 | 26 | −40434.20879 | 9.6197 11.1823 | 0.014 | 0.0072 |
| Our DFT code | r2scan+rvv10 (spin) | 500 | Y4Mn4C4O12N4 | 12.172 | 26 | −40433.77928 | 9.0798 11.2804 | −0.333 | 0.0104 |
| Our DFT code | r2scan+rvv10 (spin) | 500 | Y4Mn4C4O12N4 | 12.141 | 26 | −40435.06011 | 9.1484 11.3500 | 1.450 | 0.0062 |
| Our DFT code | r2scan+rvv10 (spin) | 500 | Y4Mn4C4O12N4 | 12.183 | 26 | −40435.12760 | 9.0677 11.3072 | 0.766 | 0.0043 |
| Our DFT code | r2scan+rvv10 (spin) | 500 | Y4Mn4C4O12N4 | 12.180 | 26 | −40435.16169 | 9.0473 11.3143 | 0.784 | 0.0124 |
| Our DFT code | r2scan+rvv10 (spin) | 500 | Y4Mn4C4O12N4 | 12.256 | 26 | −40435.19333 | 8.9285 11.2157 | 0.149 | 0.0022 |
| Our DFT code | r2scan+rvv10 (spin) | 500 | Y4Mn4C4O12N4 | 12.270 | 26 | −40435.19377 | 8.9145 11.1967 | 0.059 | 0.0073 |
| Our DFT code | r2scan+rvv10 (spin) | 500 | Y4Mn4C4O12N4 | 12.278 | 26 | −40435.19352 | 8.9052 11.1880 | 0.008 | 0.0087 |
| Our DFT code | r2scan+rvv10 (spin) | 500 | Y4Mn4C4O12N4 | 12.279 | 26 | −40435.19343 | 8.9039 11.1879 | −0.007 | 0.0084 |
| Our DFT code | r2scan+rvv10 (spin) | 500 | Y4Mn4C4O12N4 | 12.278 | 26 | −40435.19348 | 8.9044 11.1880 | 0.003 | 0.0051 |
| Our DFT code | r2scan+rvv10 (spin) | 500 | Y4Mn4C4O12N4 | 12.279 | 26 | −40435.19345 | 8.9043 11.1882 | −0.000 | 0.0067 |
| Our DFT code | r2scan+rvv10 (spin) | 500 | Y4Mn4C4O12N4 | 12.174 | 26 | −40434.08112 | 9.6387 11.1550 | −0.029 | 0.0078 |
| Our DFT code | r2scan+rvv10 (spin) | 500 | Y4Mn4C4O12N4 | 12.183 | 26 | −40433.80813 | 9.6121 11.0936 | 0.151 | 0.0103 |
| Our DFT code | r2scan+rvv10 (spin) | 500 | Y4Mn4C4O12N4 | 12.202 | 26 | −40433.81114 | 9.5431 11.0638 | 0.114 | 0.0109 |
| Our DFT code | r2scan+rvv10 (spin) | 500 | Y4Mn4C4O12N4 | 12.282 | 26 | −40433.94461 | 8.9836 11.2140 | −1.047 | 0.0084 |
| Our DFT code | r2scan+rvv10 (spin) | 500 | Y4Mn4C4O12N4 | 12.378 | 26 | −40435.03290 | 8.8535 11.0747 | −0.736 | 0.0056 |
| Our DFT code | r2scan+rvv10 (spin) | 500 | Y4Mn4C4O12N4 | 12.290 | 26 | −40435.13710 | 8.9003 11.2146 | −0.244 | 0.0036 |
| Our DFT code | r2scan+rvv10 (spin) | 500 | Y4Mn4C4O12N4 | 12.057 | 26 | −40435.16435 | 9.2110 11.4870 | 1.958 | 0.0085 |
| Our DFT code | r2scan+rvv10 (spin) | 500 | Y4Mn4C4O12N4 | 12.246 | 26 | −40435.20761 | 8.9561 11.2556 | 0.253 | 0.0085 |
| Our DFT code | r2scan+rvv10 (spin) | 500 | Y4Mn4C4O12N4 | 12.276 | 26 | −40435.20959 | 8.9179 11.2194 | 0.018 | 0.0066 |
| Our DFT code | r2scan+rvv10 (spin) | 500 | Y4Mn4C4O12N4 | 12.278 | 26 | −40435.20965 | 8.9126 11.2165 | −0.000 | 0.0057 |
| Our DFT code | r2scan+rvv10 (spin) | 500 | Y4Mn4C4O12N4 | 12.278 | 26 | −40435.20963 | 8.9120 11.2169 | −0.006 | 0.0074 |
| Our DFT code | r2scan+rvv10 (spin) | 500 | Y4Mn4C4O12N4 | 12.278 | 26 | −40435.20964 | 8.9127 11.2171 | 0.002 | 0.0048 |
